# Thermoelectric transport: Mg3Ga2B4O12, polymorph S17

The nominal charges in Mg3Ga2B4O12 are Mg +2, Ga +3, B +3 and O -2.

Seebeck coefficient from the bands alone at 300 K, by net doping, for S17 with a gap of 7.50 eV, in μV/K (VASP, r²SCAN without spin–orbit coupling; BoltzTraP2; ± is the largest change with a tenth of the k-points left out)
| State | Carriers | 10¹⁸ per cm³ | 10¹⁹ | 10²⁰ | 10¹⁹, with the rate following the density of states |
| --- | --- | --- | --- | --- | --- |
| S17 | holes (too heavy for band transport) | +658 | +459 ± 1 | +260 | +448 |
| S17 | electrons | −416 | −221 ± 1 | −66 | −197 |

No power factor or zT
Neither is given for holes and electrons, since their scattering wasn't calculated.
